# Tests for magnetic moments: Cs3MgZnNiF9

The nominal charges in Cs3MgZnNiF9 are Cs +1, Mg +2, Zn +2, Ni +2 and F -1.

Our DFT code, spin-polarised r²SCAN+U with U in eV of Ni 3.94, polymorph F2 (state F2-1), seeded moments: free atoms (some lines and columns)
Crystal: 60 atoms, lattice volume = 926.872 Å³
Starting moments: Σ|m| = 8 μB on 4 of 60 sites
SCF iter   1: F=-141351.159314 eV  dr2=6.25e2  M=0.090 μB ∫|m|=0.533 μB
SCF iter   2: F=-141815.023101 eV  dr2=4.51e1  M=8.000 μB ∫|m|=8.116 μB
SCF iter   8: F=-141843.079792 eV  dr2=3.88e-2  M=8.000 μB ∫|m|=8.305 μB
SCF iter  14: F=-141843.097780 eV  dr2=1.13e-5  M=8.000 μB ∫|m|=8.301 μB
SCF converged after 14 iterations
Magnetization: 8.0000 μB (264.0000 up, 256.0000 down)
Absolute magnetization: 8.2943 μB (∫|ρ↑−ρ↓|, with the PAW one-centre terms)
E sigma→0 (E₀):  -141843.097780 eV

Our DFT code, spin-polarised r²SCAN+U with U in eV of Ni 3.94, polymorph F2 (state F2-1), seeded moments: nominal charges (some lines and columns)
Crystal: 60 atoms, lattice volume = 926.872 Å³
Starting moments: Σ|m| = 7.6 μB on 4 of 60 sites
SCF iter   1: dr2=6.24e2  M=0.150 μB ∫|m|=0.659 μB
SCF iter   2: dr2=3.61e1  M=8.000 μB ∫|m|=8.093 μB
SCF iter   9: dr2=4.14e-3  M=8.000 μB ∫|m|=8.290 μB
SCF iter  16: F=-141843.097765 eV  dr2=3.86e-5  M=8.000 μB ∫|m|=8.302 μB
SCF converged after 16 iterations
Magnetization: 8.0000 μB (264.0000 up, 256.0000 down)
Absolute magnetization: 8.2946 μB (∫|ρ↑−ρ↓|, with the PAW one-centre terms)
E sigma→0 (E₀):  -141843.097765 eV

Our DFT code, spin-polarised r²SCAN+U with U in eV of Ni 3.94, polymorph F2 (state F2-1), seeded moments: last state (some lines and columns)
Crystal: 60 atoms, lattice volume = 926.872 Å³
Starting moments: Σ|m| = 7.19 μB on 4 of 60 sites
SCF iter   1: dr2=6.24e2  M=0.135 μB ∫|m|=0.621 μB
SCF iter   2: dr2=3.67e1  M=8.000 μB ∫|m|=8.089 μB
SCF iter   7: dr2=9.48e-2  M=8.000 μB ∫|m|=8.302 μB
SCF iter  13: F=-141843.097782 eV  dr2=1.82e-5  M=8.000 μB ∫|m|=8.302 μB
SCF converged after 13 iterations
Magnetization: 8.0000 μB (264.0000 up, 256.0000 down)
Absolute magnetization: 8.2944 μB (∫|ρ↑−ρ↓|, with the PAW one-centre terms)
E sigma→0 (E₀):  -141843.097782 eV

Our DFT code, spin-polarised r²SCAN+U with U in eV of Ni 3.89, polymorph F3 (state F3-1), seeded moments: free atoms (some lines and columns)
Crystal: 60 atoms, lattice volume = 906.644 Å³
Starting moments: Σ|m| = 8 μB on 4 of 60 sites
SCF iter   1: F=-141283.608753 eV  dr2=6.94e2  M=0.035 μB ∫|m|=0.512 μB
SCF iter   2: F=-141813.177123 eV  dr2=4.68e1  M=8.000 μB ∫|m|=8.112 μB
SCF iter   7: F=-141842.467103 eV  dr2=3.00e-1  M=8.000 μB ∫|m|=8.333 μB
SCF iter  13: F=-141842.576062 eV  dr2=1.88e-5  M=8.000 μB ∫|m|=8.283 μB
SCF converged after 13 iterations
Magnetization: 8.0000 μB (264.0000 up, 256.0000 down)
Absolute magnetization: 8.2758 μB (∫|ρ↑−ρ↓|, with the PAW one-centre terms)
E sigma→0 (E₀):  -141842.576062 eV

Our DFT code, spin-polarised r²SCAN+U with U in eV of Ni 3.89, polymorph F3 (state F3-1), seeded moments: nominal charges (some lines and columns)
Crystal: 60 atoms, lattice volume = 906.644 Å³
Starting moments: Σ|m| = 7.6 μB on 4 of 60 sites
SCF iter   1: dr2=6.93e2  M=0.058 μB ∫|m|=0.624 μB
SCF iter   2: dr2=3.70e1  M=8.000 μB ∫|m|=8.093 μB
SCF iter   9: dr2=3.89e-3  M=8.000 μB ∫|m|=8.273 μB
SCF iter  16: F=-141842.576060 eV  dr2=1.50e-5  M=8.000 μB ∫|m|=8.283 μB
SCF converged after 16 iterations
Magnetization: 8.0000 μB (264.0000 up, 256.0000 down)
Absolute magnetization: 8.2758 μB (∫|ρ↑−ρ↓|, with the PAW one-centre terms)
E sigma→0 (E₀):  -141842.576060 eV

Our DFT code, spin-polarised r²SCAN+U with U in eV of Ni 3.89, polymorph F3 (state F3-1), seeded moments: last state (some lines and columns)
Crystal: 60 atoms, lattice volume = 906.644 Å³
Starting moments: Σ|m| = 7.24 μB on 4 of 60 sites
SCF iter   1: dr2=6.93e2  M=0.052 μB ∫|m|=0.595 μB
SCF iter   2: dr2=3.75e1  M=8.000 μB ∫|m|=8.089 μB
SCF iter   7: dr2=9.47e-2  M=8.000 μB ∫|m|=8.283 μB
SCF iter  13: F=-141842.576067 eV  dr2=1.81e-5  M=8.000 μB ∫|m|=8.282 μB
SCF converged after 13 iterations
Magnetization: 8.0000 μB (264.0000 up, 256.0000 down)
Absolute magnetization: 8.2757 μB (∫|ρ↑−ρ↓|, with the PAW one-centre terms)
E sigma→0 (E₀):  -141842.576067 eV
